# A search for the first reaction for S42: TbPrHf2F14

Its self-consistent runs, the preliminary ones and those for corrections included. Energies and band edges depend on the cutoff and k-points, and different programs and functionals share no zero
| Program | Functional | Cutoff (eV) | Cell | Å³/atom | k-points | Energy (eV) | Pressure (GPa) | Largest force (eV/Å) |
| --- | --- | --- | --- | --- | --- | --- | --- | --- |
| VASP | r2scan+rvv10 (spin) | 500 | Hf4F16 | 11.810 | 11 | −317.80547 |  | 0.0531 |
| VASP | r2scan+rvv10 | 600 | Hf4F16 | 11.557 | 6 | −317.78260 | 0.009 | 0.0222 |
| VASP | r2scan+rvv10 | 600 | Hf4F16 | 11.557 | 32 | −317.78367 | 0.046 | 0.0213 |
| VASP | r2scan+rvv10 (spin) | 500 | Hf6F24 | 12.062 | 8 | −476.41559 |  | 0.1046 |
| VASP | r2scan+rvv10 | 600 | Hf6F24 | 11.857 | 6 | −476.40001 | 0.163 | 0.0254 |
| VASP | r2scan+rvv10 | 600 | Hf6F24 | 11.857 | 21 | −476.40093 | 0.190 | 0.0243 |
| VASP | r2scan+rvv10 (spin) | 500 | Hf8F32 | 11.915 | 6 | −635.57654 |  | 0.0982 |
| VASP | r2scan+rvv10 | 600 | Hf8F32 | 11.664 | 4 | −635.54712 | 0.130 | 0.0127 |
| VASP | r2scan+rvv10 | 600 | Hf8F32 | 11.664 | 12 | −635.54594 | 0.143 | 0.0129 |
| VASP | r2scan+rvv10 (spin, 4f in the core) | 500 | Tb2Hf4F22 | 14.385 | 6 | −432.33877 |  | 0.2255 |
| VASP | r2scan+rvv10 (4f in the core) | 600 | Tb2Hf4F22 | 14.271 | 5 | −432.28641 | −0.023 | 0.0193 |
| VASP | r2scan+rvv10 (4f in the core) | 600 | Tb2Hf4F22 | 14.271 | 12 | −432.28862 | −0.016 | 0.0193 |
